# More states and competing phases in DFT: K2NaCa6Ta6Tl2CuO24

DFT here is VASP in r²SCAN+rVV10.

CaTa2Tl2O7, as DFT relaxed it:
Cmc21; a 23.888, b 5.403, c 5.478, α 90.0, β 90.0, γ 90.0
Ca 4a 0.000 0.745 0.286
Ta 8b 0.414 0.750 0.247
Tl 8b 0.196 0.757 0.299
O 8b 0.162 0.330 0.246
O 8b 0.091 0.060 0.926
O 8b 0.064 0.541 0.022
O 4a 0.000 0.170 0.214
Ca has 8 O at 2.33–2.54 Å; Ta has 6 O at 1.86–2.11 Å; Tl has 3 O at 2.46–2.77 Å.

The relaxation of CaTa2Tl2O7 on the coarser k-mesh, printed by the script:
step   energy/eV  volume/Å³  force/(eV/Å)  pressure/GPa  cycles
   1  -582.50944    354.113        0.1566         0.672      12
   2  -582.48739    347.066        0.1637         1.941      13
   3  -582.52579    353.511        0.0245         0.022      13

VASP's OSZICAR for CaTa2Tl2O7, on the final 5×4×2 k-mesh:
       N       E                     dE             d eps       ncg     rms          rms(c)
DAV:   1    -0.582506797839E+03   -0.58251E+03   -0.70391E+00  6904   0.183E+01    0.768E+01
DAV:   2    -0.582504097994E+03    0.26998E-02   -0.51895E-01  8568   0.518E+00    0.529E+01
DAV:   3    -0.582524280300E+03   -0.20182E-01   -0.26551E-01  9032   0.371E+00    0.875E+00
DAV:   4    -0.582499679172E+03    0.24601E-01   -0.10043E-01  8600   0.256E+00    0.839E-01
DAV:   5    -0.582502039173E+03   -0.23600E-02   -0.27842E-02  8720   0.689E-01    0.239E-01
DAV:   6    -0.582501310224E+03    0.72895E-03   -0.20108E-03  8672   0.304E-01    0.164E-01
DAV:   7    -0.582501371330E+03   -0.61106E-04   -0.16623E-03  8200   0.184E-01    0.192E-01
DAV:   8    -0.582501299851E+03    0.71479E-04   -0.40844E-04  7440   0.142E-01    0.494E-02
DAV:   9    -0.582501315297E+03   -0.15446E-04   -0.15973E-04  7464   0.544E-02    0.385E-02
DAV:  10    -0.582501305806E+03    0.94916E-05   -0.56338E-06  3872   0.296E-02    0.257E-02
DAV:  11    -0.582501304246E+03    0.15597E-05   -0.39387E-05  6008   0.268E-02
   1 F= -.58250130E+03 E0= -.58250130E+03  d E =-.224416E-24

TlCu2O2, as DFT relaxed it:
Imma; a 5.455, b 6.022, c 8.953, α 90.0, β 90.0, γ 90.0
Tl 4e 0.000 0.750 0.897
Cu 4d 0.750 0.250 0.750
Cu 4b 0.500 0.500 0.000
O 8h 0.500 0.031 0.798
Tl has 2 O at 2.43 Å; Cu has 2 or 4 O at 1.82–1.94 Å.

The relaxation of TlCu2O2 on the coarser k-mesh, printed by the script:
step   energy/eV  volume/Å³  force/(eV/Å)  pressure/GPa  cycles
   1   -177.3482    150.167        0.2396        -1.038      20
   2  -177.36539    147.179        0.2348         0.299      15
   3  -177.37488    146.872        0.0259        -0.006      14
   4  -177.37494     146.93         0.015        -0.074      15
   5  -177.37547    146.874        0.0048         0.268      14
   6  -177.37504     147.27        0.0134        -0.236      15
   7  -177.37523    147.047        0.0011         0.023      15

VASP's OSZICAR for TlCu2O2, on the final 6×5×5 k-mesh:
       N       E                     dE             d eps       ncg     rms          rms(c)
DAV:   1     0.154008267181E+04    0.15401E+04   -0.53244E+04 13856   0.227E+03
DAV:   2     0.137224747771E+03   -0.14029E+04   -0.13194E+04 14072   0.772E+02
DAV:   3    -0.179807771406E+03   -0.31703E+03   -0.29046E+03 18592   0.453E+02
DAV:   4    -0.216672996015E+03   -0.36865E+02   -0.35464E+02 21448   0.159E+02
DAV:   5    -0.218069768148E+03   -0.13968E+01   -0.13850E+01 20424   0.347E+01
DAV:   6    -0.218136254780E+03   -0.66487E-01   -0.66335E-01 20880   0.689E+00    0.311E+01
DAV:   7    -0.178555722894E+03    0.39581E+02   -0.59128E+01 15368   0.100E+02    0.380E+01
DAV:   8    -0.177898321381E+03    0.65740E+00   -0.11704E+01 19392   0.321E+01    0.237E+01
DAV:   9    -0.177348161994E+03    0.55016E+00   -0.24597E+00 19520   0.189E+01    0.104E+01
DAV:  10    -0.177406595293E+03   -0.58433E-01   -0.10769E+00 22960   0.896E+00    0.518E+00
DAV:  11    -0.177400796712E+03    0.57986E-02   -0.14931E-01 18896   0.487E+00    0.269E+00
DAV:  12    -0.177382238758E+03    0.18558E-01   -0.27022E-01 20784   0.619E+00    0.156E+00
DAV:  13    -0.177374580321E+03    0.76584E-02   -0.40760E-02 16984   0.258E+00    0.371E-01
DAV:  14    -0.177375095774E+03   -0.51545E-03   -0.74831E-03 20344   0.957E-01    0.249E-01
DAV:  15    -0.177375708943E+03   -0.61317E-03   -0.11858E-03 19080   0.336E-01    0.931E-02
DAV:  16    -0.177375805551E+03   -0.96609E-04   -0.19660E-04 17824   0.164E-01    0.626E-02
DAV:  17    -0.177375838199E+03   -0.32647E-04   -0.49303E-05 13992   0.125E-01    0.217E-02
DAV:  18    -0.177375839444E+03   -0.12455E-05   -0.26193E-05 15264   0.574E-02
   1 F= -.17737584E+03 E0= -.17737584E+03  d E =-.264283E-21  mag=     1.9999

Cu, as DFT relaxed it:
Fm-3m; a 3.561, b 3.561, c 3.561, α 90.0, β 90.0, γ 90.0
Cu 4a 0.000 0.000 0.000
Cu has 12 neighbours at 2.52 Å.

The relaxation of Cu on the coarser k-mesh, printed by the script:
step  energy/eV  volume/Å³  force/(eV/Å)  pressure/GPa  cycles
   1  -10.55191     11.454             0         -2.73       8
   2  -10.55364     11.261             0        -0.175      11
   3  -10.54622     11.261             0         0.394       8
   4  -10.54628     11.286             0        -0.132      12

VASP's OSZICAR for Cu, on the final 16×16×16 k-mesh:
       N       E                     dE             d eps       ncg     rms          rms(c)
DAV:   1    -0.106254215182E+02   -0.10625E+02   -0.66553E-01  6004   0.853E+00    0.321E+00
DAV:   2    -0.105714307947E+02    0.53991E-01   -0.10028E+00  7188   0.109E+01    0.164E+00
DAV:   3    -0.105464870375E+02    0.24944E-01   -0.16833E-01  7212   0.416E+00    0.105E-01
DAV:   4    -0.105470262268E+02   -0.53919E-03   -0.15922E-03  7096   0.243E-01    0.528E-02
DAV:   5    -0.105470399485E+02   -0.13722E-04   -0.20643E-05  6564   0.570E-02    0.272E-02
DAV:   6    -0.105470297061E+02    0.10242E-04   -0.45987E-05  7144   0.574E-02    0.409E-03
DAV:   7    -0.105470300258E+02   -0.31968E-06   -0.86341E-07  6908   0.887E-03    0.235E-03
DAV:   8    -0.105470300862E+02   -0.60442E-07   -0.22244E-08  4128   0.131E-03
   1 F= -.10547030E+02 E0= -.10546276E+02  d E =-.150813E-02

Na3TaO4, as DFT relaxed it:
C2/m; a 11.030, b 12.880, c 5.683, α 90.0, β 109.4, γ 90.0
Na 4f 0.250 0.250 0.500
Na 4g 0.500 0.762 0.000
Na 2a 0.000 0.000 0.000
Na 8j 0.248 0.128 0.021
Na 4h 0.500 0.124 0.500
Na 2b 0.500 0.000 0.000
Ta 4i 0.739 0.000 0.474
Ta 4h 0.500 0.633 0.500
O 8j 0.645 0.891 0.268
O 8j 0.121 0.111 0.309
O 4i 0.347 0.000 0.290
O 8j 0.605 0.730 0.727
O 4i 0.112 0.000 0.698
Na has 6 O at 2.26–2.72 Å; Ta has 6 O at 1.88–2.19 Å.

The relaxation of Na3TaO4 on the coarser k-mesh, printed by the script:
step   energy/eV  volume/Å³  force/(eV/Å)  pressure/GPa  cycles
   1  -416.74359    387.009        0.1144        -1.197      10
   2  -416.77791    380.767        0.0229        -0.011      10

VASP's OSZICAR for Na3TaO4, on the final 5×3×3 k-mesh:
       N       E                     dE             d eps       ncg     rms          rms(c)
DAV:   1    -0.417072521739E+03   -0.41707E+03   -0.66572E+00  6008   0.135E+01    0.801E+01
DAV:   2    -0.416781917372E+03    0.29060E+00   -0.77685E-01  7400   0.629E+00    0.518E+01
DAV:   3    -0.416787383736E+03   -0.54664E-02   -0.17893E-01  8504   0.299E+00    0.152E+00
DAV:   4    -0.416780245792E+03    0.71379E-02   -0.27016E-02  8232   0.102E+00    0.602E-01
DAV:   5    -0.416779205491E+03    0.10403E-02   -0.42889E-03  7792   0.460E-01    0.176E-01
DAV:   6    -0.416779301287E+03   -0.95797E-04   -0.64019E-04  6920   0.158E-01    0.467E-02
DAV:   7    -0.416779308171E+03   -0.68840E-05   -0.59355E-05  6128   0.450E-02
   1 F= -.41677931E+03 E0= -.41677931E+03  d E =-.332525E-29

Na3Ca2TaO6, as DFT relaxed it:
Fddd (origin choice 1); a 6.539, b 9.404, c 19.522, α 90.0, β 90.0, γ 90.0
Na 8a 0.000 0.000 0.000
Na 16g 0.250 0.750 0.587
Ca 16g 0.250 0.250 0.581
Ta 8b 0.250 0.250 0.750
O 16f 0.500 0.786 0.000
O 32h 0.717 0.997 0.926
Na has 6 O at 2.35–2.69 Å; Ca has 6 O at 2.29–2.34 Å; Ta has 6 O at 2.01–2.02 Å.

The relaxation of Na3Ca2TaO6 on the coarser k-mesh, printed by the script:
step   energy/eV  volume/Å³  force/(eV/Å)  pressure/GPa  cycles
   1  -304.90801    303.871        0.0672         -1.07       8
   2  -304.92497    300.108        0.0036         -0.01      14

VASP's OSZICAR for Na3Ca2TaO6, on the final 5×5×3 k-mesh:
       N       E                     dE             d eps       ncg     rms          rms(c)
DAV:   1    -0.305009566675E+03   -0.30501E+03   -0.49244E+00  7128   0.126E+01    0.572E+01
DAV:   2    -0.304923985498E+03    0.85581E-01   -0.51146E-01  9328   0.552E+00    0.391E+01
DAV:   3    -0.304937662334E+03   -0.13677E-01   -0.19339E-01  9640   0.240E+00    0.457E+00
DAV:   4    -0.304925672225E+03    0.11990E-01   -0.71723E-02  9016   0.166E+00    0.138E+00
DAV:   5    -0.304925534799E+03    0.13743E-03   -0.57322E-03  9864   0.479E-01    0.207E-01
DAV:   6    -0.304925561224E+03   -0.26425E-04   -0.66910E-04  9632   0.164E-01    0.751E-02
DAV:   7    -0.304925583374E+03   -0.22150E-04   -0.79805E-05  8160   0.561E-02    0.316E-02
DAV:   8    -0.304925591833E+03   -0.84596E-05   -0.12423E-05  5128   0.294E-02    0.123E-02
DAV:   9    -0.304925592280E+03   -0.44660E-06   -0.49730E-06  4608   0.183E-02
   1 F= -.30492559E+03 E0= -.30492559E+03  d E =-.848577E-44

TaTl5O5, as DFT relaxed it:
Cmc21; a 10.726, b 11.731, c 13.594, α 90.0, β 90.0, γ 90.0
Ta 4a 0.500 0.753 0.894
Ta 4a 0.500 0.991 0.482
Tl 4a 0.500 0.263 0.103
Tl 4a 0.500 0.512 0.758
Tl 8b 0.836 0.016 0.002
Tl 8b 0.660 0.967 0.744
Tl 8b 0.665 0.208 0.613
Tl 8b 0.663 0.242 0.867
O 4a 0.500 0.935 0.345
O 4a 0.500 0.056 0.617
O 4a 0.500 0.177 0.261
O 4a 0.500 0.311 0.531
O 8b 0.635 0.886 0.515
O 8b 0.633 0.646 0.859
O 8b 0.622 0.877 0.942
Ta has 6 O at 1.95–2.10 Å; Tl has 2 to 4 O at 2.37–2.93 Å.

The relaxation of TaTl5O5 on the coarser k-mesh, printed by the script:
step    energy/eV  volume/Å³  force/(eV/Å)  pressure/GPa  cycles
   1  -1437.50086    908.369        0.1875         -1.35       9
   2  -1437.64386    890.322        0.1933        -0.949      12
   3   -1437.7804     866.22        0.1053        -0.364      13
   4  -1437.80326     851.98        0.0148         0.062      12
   5  -1437.80414    854.215         0.004         0.034      15
   6  -1437.80232    858.998        0.0076        -0.153      21
   7  -1437.80406    855.572        0.0022        -0.071      13
   8  -1437.76089    855.572        0.0776        -0.022      10
   9   -1437.7258    838.574        0.0853         0.635      12
  10  -1437.76463    855.231        0.0092        -0.036      14

VASP's OSZICAR for TaTl5O5, on the final 3×3×2 k-mesh:
       N       E                     dE             d eps       ncg     rms          rms(c)
DAV:   1    -0.143793185843E+04   -0.14379E+04   -0.11172E+01  5952   0.180E+01    0.785E+01
DAV:   2    -0.143776147112E+04    0.17039E+00   -0.13553E+00  7536   0.668E+00    0.523E+01
DAV:   3    -0.143779586262E+04   -0.34391E-01   -0.52571E-01  7626   0.389E+00    0.495E+00
DAV:   4    -0.143776418330E+04    0.31679E-01   -0.13373E-01  7815   0.218E+00    0.108E+00
DAV:   5    -0.143776471904E+04   -0.53575E-03   -0.19162E-02  7167   0.661E-01    0.224E-01
DAV:   6    -0.143776454921E+04    0.16983E-03   -0.18518E-03  7473   0.301E-01    0.182E-01
DAV:   7    -0.143776463207E+04   -0.82856E-04   -0.69050E-04  6348   0.101E-01    0.473E-02
DAV:   8    -0.143776461872E+04    0.13343E-04   -0.16165E-04  5466   0.716E-02    0.396E-02
DAV:   9    -0.143776462338E+04   -0.46581E-05   -0.48642E-05  3945   0.299E-02
   1 F= -.14377646E+04 E0= -.14377646E+04  d E =-.529068E-84

CaTl2O2, as DFT relaxed it:
R-3m; a 3.451, b 3.451, c 27.523, α 90.0, β 90.0, γ 120.0
Ca 3a 0.000 0.000 0.000
Tl 6c 0.333 0.667 0.896
O 6c 0.667 0.333 0.953
Ca has 6 O at 2.37 Å; Tl has 3 O at 2.54 Å.

The relaxation of CaTl2O2 on the coarser k-mesh, printed by the script:
step   energy/eV  volume/Å³  force/(eV/Å)  pressure/GPa  cycles
   1  -137.14581     97.929        0.1603        -1.133       8
   2  -137.15478      95.98        0.1653        -0.437      11
   3  -137.15957      94.64        0.0085         0.046      11

VASP's OSZICAR for CaTl2O2, on the final 8×8×3 k-mesh:
       N       E                     dE             d eps       ncg     rms          rms(c)
DAV:   1    -0.137211540351E+03   -0.13721E+03   -0.10206E+00  6744   0.132E+01    0.135E+00
DAV:   2    -0.137162121749E+03    0.49419E-01   -0.23065E-01  8528   0.546E+00    0.103E+00
DAV:   3    -0.137160785276E+03    0.13365E-02   -0.18833E-02  7120   0.155E+00    0.594E-01
DAV:   4    -0.137160741356E+03    0.43919E-04   -0.10320E-02  7480   0.115E+00    0.141E-01
DAV:   5    -0.137160545170E+03    0.19619E-03   -0.13825E-03  7976   0.520E-01    0.596E-02
DAV:   6    -0.137160577130E+03   -0.31960E-04   -0.13793E-04  7296   0.135E-01    0.165E-02
DAV:   7    -0.137160580102E+03   -0.29715E-05   -0.14297E-05  6368   0.336E-02    0.685E-03
DAV:   8    -0.137160580778E+03   -0.67652E-06   -0.18095E-06  3944   0.143E-02
   1 F= -.13716058E+03 E0= -.13716058E+03  d E =-.245940E-21

NaCu2O2, as DFT relaxed it:
Pnma; a 6.111, b 2.922, c 12.934, α 90.0, β 90.0, γ 90.0
Na 4c 0.352 0.750 0.922
Cu 4c 0.864 0.750 0.891
Cu 4c 0.390 0.750 0.244
O 4c 0.355 0.750 0.102
O 4c 0.923 0.750 0.116
Na has 5 O at 2.28–2.33 Å; Cu has 2 or 4 O at 1.83–1.98 Å.

The relaxation of NaCu2O2 on the coarser k-mesh, printed by the script:
step   energy/eV  volume/Å³  force/(eV/Å)  pressure/GPa  cycles
   1  -164.15319    237.834        0.2685        -1.173      21
   2  -164.19372    233.106        0.2689         0.262      16
   3  -164.22567    230.431        0.0844         0.253      13
   4   -164.2321    230.818        0.0212         0.226      13
   5  -164.23343    231.341        0.0127        -0.066      18
   6  -164.23377    230.934         0.011         0.015      18

VASP's OSZICAR for NaCu2O2, on the final 8×4×2 k-mesh:
       N       E                     dE             d eps       ncg     rms          rms(c)
DAV:   1     0.260494368245E+04    0.26049E+04   -0.87348E+04 12968   0.218E+03
DAV:   2     0.288381886185E+03   -0.23166E+04   -0.22069E+04 13248   0.771E+02
DAV:   3    -0.171524121988E+03   -0.45991E+03   -0.42370E+03 18768   0.347E+02
DAV:   4    -0.229745531191E+03   -0.58221E+02   -0.55087E+02 20672   0.127E+02
DAV:   5    -0.232553925327E+03   -0.28084E+01   -0.27445E+01 19488   0.340E+01
DAV:   6    -0.232691133875E+03   -0.13721E+00   -0.13630E+00 20696   0.676E+00    0.437E+01
DAV:   7    -0.166171224190E+03    0.66520E+02   -0.10969E+02 18072   0.928E+01    0.493E+01
DAV:   8    -0.165545021572E+03    0.62620E+00   -0.15938E+01 19320   0.254E+01    0.369E+01
DAV:   9    -0.164474943796E+03    0.10701E+01   -0.45729E+00 16980   0.187E+01    0.179E+01
DAV:  10    -0.164213175572E+03    0.26177E+00   -0.24865E+00 20008   0.144E+01    0.947E+00
DAV:  11    -0.164337055035E+03   -0.12388E+00   -0.12544E+00 21336   0.698E+00    0.394E+00
DAV:  12    -0.164239083674E+03    0.97971E-01   -0.39102E-01 18048   0.604E+00    0.232E+00
DAV:  13    -0.164243159162E+03   -0.40755E-02   -0.15204E-01 20344   0.355E+00    0.970E-01
DAV:  14    -0.164242319240E+03    0.83992E-03   -0.17752E-02 17440   0.121E+00    0.626E-01
DAV:  15    -0.164243034054E+03   -0.71481E-03   -0.39975E-03 21400   0.419E-01    0.291E-01
DAV:  16    -0.164243311648E+03   -0.27759E-03   -0.90163E-04 21000   0.191E-01    0.168E-01
DAV:  17    -0.164243372293E+03   -0.60645E-04   -0.19447E-04 14936   0.128E-01    0.564E-02
DAV:  18    -0.164243386729E+03   -0.14436E-04   -0.35390E-05 14728   0.430E-02    0.228E-02
DAV:  19    -0.164243393144E+03   -0.64156E-05   -0.10155E-05 10020   0.391E-02    0.118E-02
DAV:  20    -0.164243394283E+03   -0.11388E-05   -0.57687E-06  8192   0.196E-02
   1 F= -.16424339E+03 E0= -.16424339E+03  d E =-.244054E-18  mag=     3.9995

KCaTaO4, as DFT relaxed it:
P-421m; a 5.592, b 5.592, c 12.679, α 90.0, β 90.0, γ 90.0
K 4e 0.239 0.261 0.594
Ca 4e 0.224 0.276 0.907
Ta 4e 0.747 0.247 0.764
O 4e 0.776 0.724 0.382
O 4e 0.700 0.800 0.075
O 4d 0.500 0.500 0.780
O 2c 0.500 0.000 0.246
O 2c 0.000 0.500 0.199
K has 8 O at 2.69–3.07 Å; Ca has 7 O at 2.22–2.62 Å; Ta has 6 O at 1.86–2.08 Å.

The relaxation of KCaTaO4 on the coarser k-mesh, printed by the script:
step   energy/eV  volume/Å³  force/(eV/Å)  pressure/GPa  cycles
   1   -460.1414    396.964        0.2217         0.204      13
   2  -460.15088    396.498        0.0104         0.001      12

VASP's OSZICAR for KCaTaO4, on the final 4×4×2 k-mesh:
       N       E                     dE             d eps       ncg     rms          rms(c)
DAV:   1    -0.460812692083E+03   -0.46081E+03   -0.94947E+00  5296   0.176E+01    0.749E+01
DAV:   2    -0.460368502897E+03    0.44419E+00   -0.17617E+00  5928   0.111E+01    0.514E+01
DAV:   3    -0.460227442939E+03    0.14106E+00   -0.16943E+00  5984   0.789E+00    0.867E+00
DAV:   4    -0.460157185184E+03    0.70258E-01   -0.46505E-01  5888   0.537E+00    0.505E+00
DAV:   5    -0.460167349343E+03   -0.10164E-01   -0.15905E-01  6336   0.149E+00    0.244E+00
DAV:   6    -0.460162150484E+03    0.51989E-02   -0.50475E-02  6288   0.137E+00    0.159E+00
DAV:   7    -0.460163160313E+03   -0.10098E-02   -0.84334E-03  5680   0.401E-01    0.680E-01
DAV:   8    -0.460161798920E+03    0.13614E-02   -0.29132E-03  6200   0.367E-01    0.198E-01
DAV:   9    -0.460161638968E+03    0.15995E-03   -0.94476E-04  5728   0.121E-01    0.890E-02
DAV:  10    -0.460161620561E+03    0.18406E-04   -0.92420E-05  5184   0.521E-02    0.137E-01
DAV:  11    -0.460161601991E+03    0.18570E-04   -0.68427E-05  4616   0.488E-02    0.631E-02
DAV:  12    -0.460161598969E+03    0.30222E-05   -0.87921E-06  2784   0.255E-02
   1 F= -.46016160E+03 E0= -.46016160E+03  d E =-.618111E-25

CaTaTlO4, as DFT relaxed it:
P-1; a 6.756, b 8.097, c 8.414, α 103.5, β 101.0, γ 92.0
Ca 2i 0.088 0.587 0.349
Ca 2i 0.587 0.087 0.348
Ta 2i 0.593 0.593 0.372
Ta 2i 0.094 0.093 0.373
Tl 2i 0.101 0.208 0.000
Tl 2i 0.403 0.716 0.000
O 2i 0.349 0.563 0.212
O 2i 0.878 0.656 0.558
O 2i 0.243 0.457 0.788
O 2i 0.900 0.123 0.558
O 2i 0.850 0.058 0.211
O 2i 0.378 0.156 0.559
O 2i 0.744 0.953 0.789
O 2i 0.401 0.623 0.559
Ca has 6 O at 2.28–2.45 Å; Ta has 6 O at 1.89–2.20 Å; Tl has 2 O at 2.47–2.53 Å.

The relaxation of CaTaTlO4 on the coarser k-mesh, printed by the script:
step   energy/eV  volume/Å³  force/(eV/Å)  pressure/GPa  cycles
   1  -630.23503    440.647        0.1666         0.385      10
   2  -630.22586     431.88        0.1477         1.557      13
   3  -630.26032    438.009        0.0201        -0.121      12
   4  -630.26132    437.734        0.0051        -0.023      13

VASP's OSZICAR for CaTaTlO4, on the final 4×3×3 k-mesh:
       N       E                     dE             d eps       ncg     rms          rms(c)
DAV:   1    -0.630264141502E+03   -0.63026E+03   -0.80506E+00  8388   0.184E+01    0.744E+01
DAV:   2    -0.630299841043E+03   -0.35700E-01   -0.63290E-01 10348   0.460E+00    0.550E+01
DAV:   3    -0.630315876218E+03   -0.16035E-01   -0.23646E-01 10628   0.309E+00    0.207E+01
DAV:   4    -0.630296689720E+03    0.19186E-01   -0.73273E-02 10012   0.183E+00    0.117E+00
DAV:   5    -0.630297286538E+03   -0.59682E-03   -0.12216E-02 10804   0.520E-01    0.308E-01
DAV:   6    -0.630297080689E+03    0.20585E-03   -0.90600E-04 10292   0.211E-01    0.179E-01
DAV:   7    -0.630297076740E+03    0.39488E-05   -0.40893E-04 10092   0.935E-02    0.207E-01
DAV:   8    -0.630297067214E+03    0.95262E-05   -0.20236E-05  5844   0.431E-02    0.166E-02
DAV:   9    -0.630297069356E+03   -0.21426E-05   -0.73797E-05  7956   0.336E-02
   1 F= -.63029707E+03 E0= -.63029707E+03  d E =-.148647-123

CaTaCuO4, as DFT relaxed it:
P-1; a 5.151, b 5.346, c 8.588, α 87.4, β 72.6, γ 81.0
Ca 2i 0.827 0.500 0.345
Ta 2i 0.311 0.000 0.378
Cu 2i 0.313 0.216 0.000
O 2i 0.582 0.786 0.219
O 2i 0.972 0.223 0.550
O 2i 0.802 0.788 0.781
O 2i 0.479 0.777 0.550
Ca has 6 O at 2.28–2.46 Å; Ta has 6 O at 1.90–2.15 Å; Cu has 2 O at 1.80 Å.

The relaxation of CaTaCuO4 on the coarser k-mesh, printed by the script:
step   energy/eV  volume/Å³  force/(eV/Å)  pressure/GPa  cycles
   1  -229.43233    224.469        0.4654        -0.315      13
   2  -229.45684    222.916        0.0196        -0.012      14

VASP's OSZICAR for CaTaCuO4, on the final 5×5×3 k-mesh:
       N       E                     dE             d eps       ncg     rms          rms(c)
DAV:   1    -0.229814098647E+03   -0.22981E+03   -0.49778E+00  8632   0.223E+01    0.563E+01
DAV:   2    -0.229556431210E+03    0.25767E+00   -0.32784E+00  7720   0.259E+01    0.357E+01
DAV:   3    -0.230437175271E+03   -0.88074E+00   -0.79528E+00  7560   0.281E+01    0.146E+01
DAV:   4    -0.229427409267E+03    0.10098E+01   -0.28035E+00  7192   0.292E+01    0.166E+00
DAV:   5    -0.229458894954E+03   -0.31486E-01   -0.73565E-01 10256   0.519E+00    0.234E+00
DAV:   6    -0.229456928487E+03    0.19665E-02   -0.75719E-02  8928   0.246E+00    0.512E-01
DAV:   7    -0.229457345417E+03   -0.41693E-03   -0.16992E-02  9488   0.861E-01    0.438E-01
DAV:   8    -0.229457074183E+03    0.27123E-03   -0.50409E-03  9704   0.727E-01    0.239E-01
DAV:   9    -0.229456996352E+03    0.77831E-04   -0.88977E-04  9976   0.269E-01    0.959E-02
DAV:  10    -0.229456987478E+03    0.88736E-05   -0.89504E-05  8480   0.651E-02    0.513E-02
DAV:  11    -0.229456983974E+03    0.35043E-05   -0.19574E-05  6272   0.372E-02
   1 F= -.22945698E+03 E0= -.22945698E+03  d E =-.625591E-22

NaCaTaO4, as DFT relaxed it:
P21/c; a 5.324, b 5.777, c 11.811, α 90.0, β 91.6, γ 90.0
Na 4e 0.239 0.077 0.247
Ca 4e 0.256 0.527 0.087
Ta 4e 0.755 0.045 0.079
O 4e 0.556 0.788 0.997
O 4e 0.351 0.470 0.276
O 4e 0.127 0.646 0.895
O 4e 0.926 0.389 0.409
Na has 4 O at 2.26–2.37 Å; Ca has 6 O at 2.29–2.45 Å; Ta has 6 O at 1.86–2.26 Å.

The relaxation of NaCaTaO4 on the coarser k-mesh, printed by the script:
step   energy/eV  volume/Å³  force/(eV/Å)  pressure/GPa  cycles
   1  -440.42264    365.305        0.2514         0.014       8
   2   -440.4363    363.161        0.0176        -0.006      12

VASP's OSZICAR for NaCaTaO4, on the final 5×4×2 k-mesh:
       N       E                     dE             d eps       ncg     rms          rms(c)
DAV:   1    -0.440614657660E+03   -0.44061E+03   -0.69428E+00  6560   0.130E+01    0.855E+01
DAV:   2    -0.440448212565E+03    0.16645E+00   -0.73282E-01  8512   0.643E+00    0.544E+01
DAV:   3    -0.440466587856E+03   -0.18375E-01   -0.22206E-01  8736   0.230E+00    0.149E+00
DAV:   4    -0.440456251228E+03    0.10337E-01   -0.74601E-02  8704   0.158E+00    0.622E-01
DAV:   5    -0.440455583409E+03    0.66782E-03   -0.68150E-03  8664   0.441E-01    0.266E-01
DAV:   6    -0.440455601854E+03   -0.18445E-04   -0.54379E-04  8928   0.151E-01    0.804E-02
DAV:   7    -0.440455607076E+03   -0.52215E-05   -0.84393E-05  7104   0.488E-02    0.443E-02
DAV:   8    -0.440455603558E+03    0.35181E-05   -0.92107E-06  4752   0.329E-02
   1 F= -.44045560E+03 E0= -.44045560E+03  d E =-.241586E-52
